# A search under pressure: CaAlSClO

DFT here is VASP in r²SCAN+rVV10.

P1 at 10 GPa, as DFT relaxed it:
Pbcm; a 5.568, b 10.418, c 5.370, α 90.0, β 90.0, γ 90.0
Ca 4d 0.382 0.623 0.750
Al 4d 0.981 0.827 0.750
S 4d 0.597 0.641 0.250
Cl 4d 0.868 0.523 0.750
O 4c 0.883 0.250 0.000
Ca has 8 S/Cl/O at 2.40–3.04 Å; Al has 4 S/Cl/O at 1.74–2.21 Å.

VASP's OSZICAR for P1 at 10 GPa, and the stress from its OUTCAR, to which the script adds a correction for the finite basis (the Pulay stress):
       N       E                     dE             d eps       ncg     rms          rms(c)
DAV:   1    -0.200735493823E+03   -0.20074E+03   -0.43977E+00  4864   0.119E+01    0.398E+00
DAV:   2    -0.200745299364E+03   -0.98055E-02   -0.26338E-01  5696   0.377E+00    0.318E+00
DAV:   3    -0.200744013689E+03    0.12857E-02   -0.30518E-02  5728   0.100E+00    0.214E+00
DAV:   4    -0.200744127671E+03   -0.11398E-03   -0.57344E-03  5488   0.621E-01    0.166E-01
DAV:   5    -0.200744122030E+03    0.56407E-05   -0.10223E-03  5400   0.234E-01    0.109E-01
DAV:   6    -0.200744058506E+03    0.63524E-04   -0.42697E-04  5208   0.132E-01    0.693E-02
DAV:   7    -0.200744078054E+03   -0.19548E-04   -0.12598E-04  4904   0.831E-02    0.657E-02
DAV:   8    -0.200744057294E+03    0.20760E-04   -0.27435E-05  4320   0.244E-02    0.154E-02
DAV:   9    -0.200744060105E+03   -0.28107E-05   -0.10747E-05  3664   0.361E-02
   1 F= -.20074406E+03 E0= -.20074406E+03  d E =-.550864E-32
  in kB      98.39572    98.46254    98.53789     0.00000     0.00000    -0.00000
  external pressure =       98.47 kB  Pullay stress =        0.00 kB

S2584 at 10 GPa, as DFT relaxed it:
Pmmn (origin choice 1); a 3.235, b 3.503, c 13.134, α 90.0, β 90.0, γ 90.0
Ca 2b 0.000 0.500 0.312
Al 2a 0.000 0.000 0.063
S 2b 0.000 0.500 0.809
Cl 2b 0.500 0.000 0.422
O 2b 0.500 0.000 0.970
Ca has 8 S/Cl at 2.78–2.86 Å; Al has 6 S/O at 1.80–2.34 Å.

VASP's OSZICAR for S2584 at 10 GPa, and the stress from its OUTCAR, to which the script adds a correction for the finite basis (the Pulay stress):
       N       E                     dE             d eps       ncg     rms          rms(c)
DAV:   1    -0.999345153101E+02   -0.99935E+02   -0.24075E+00  4608   0.130E+01    0.306E+00
DAV:   2    -0.999260254032E+02    0.84899E-02   -0.10127E-01  5136   0.321E+00    0.204E+00
DAV:   3    -0.999228598103E+02    0.31656E-02   -0.15367E-02  4896   0.981E-01    0.133E+00
DAV:   4    -0.999230121157E+02   -0.15231E-03   -0.29411E-03  5080   0.465E-01    0.782E-02
DAV:   5    -0.999229942934E+02    0.17822E-04   -0.25554E-04  4792   0.138E-01    0.584E-02
DAV:   6    -0.999229968776E+02   -0.25842E-05   -0.86971E-05  4712   0.633E-02    0.379E-02
DAV:   7    -0.999229970331E+02   -0.15547E-06   -0.16551E-05  4456   0.404E-02
   1 F= -.99922997E+02 E0= -.99922997E+02  d E =-.279424E-11
  in kB      97.09256    98.03604    98.81071     0.00000     0.00000     0.00000
  external pressure =       97.98 kB  Pullay stress =        0.00 kB

S2279 at 10 GPa, as DFT relaxed it:
Pm; a 5.540, b 5.360, c 10.467, α 90.0, β 90.4, γ 90.0
Ca 1a 0.881 0.000 0.623
Ca 1b 0.152 0.500 0.391
Ca 1b 0.880 0.500 0.881
Ca 1a 0.125 0.000 0.113
Al 1a 0.479 0.000 0.820
Al 1b 0.518 0.500 0.171
Al 1b 0.486 0.500 0.669
Al 1a 0.486 0.000 0.336
S 1b 0.098 0.500 0.649
S 1b 0.906 0.500 0.151
S 1a 0.096 0.000 0.858
S 1a 0.351 0.000 0.525
Cl 1a 0.884 0.000 0.347
Cl 1a 0.633 0.000 0.020
Cl 1b 0.367 0.500 0.977
Cl 1b 0.655 0.500 0.474
O 2c 0.380 0.750 0.247
O 2c 0.622 0.253 0.751
Ca has 8 or 10 S/Cl/O at 2.37–3.22 Å; Al has 4 S/Cl/O at 1.73–2.26 Å.

VASP's OSZICAR for S2279 at 10 GPa, and the stress from its OUTCAR, to which the script adds a correction for the finite basis (the Pulay stress):
       N       E                     dE             d eps       ncg     rms          rms(c)
DAV:   1    -0.200127024442E+03   -0.20013E+03   -0.43925E+00  5688   0.120E+01    0.398E+00
DAV:   2    -0.200134854521E+03   -0.78301E-02   -0.27151E-01  6560   0.380E+00    0.319E+00
DAV:   3    -0.200132579178E+03    0.22753E-02   -0.31594E-02  6664   0.105E+00    0.217E+00
DAV:   4    -0.200132376014E+03    0.20316E-03   -0.69524E-03  6496   0.658E-01    0.177E-01
DAV:   5    -0.200132414313E+03   -0.38299E-04   -0.16392E-03  6160   0.275E-01    0.122E-01
DAV:   6    -0.200132341784E+03    0.72529E-04   -0.38822E-04  6640   0.124E-01    0.811E-02
DAV:   7    -0.200132348021E+03   -0.62364E-05   -0.66450E-05  5624   0.585E-02    0.574E-02
DAV:   8    -0.200132321035E+03    0.26986E-04   -0.19797E-05  4336   0.286E-02    0.218E-02
DAV:   9    -0.200132332455E+03   -0.11420E-04   -0.55413E-06  3624   0.292E-02    0.117E-02
DAV:  10    -0.200132331193E+03    0.12628E-05   -0.45177E-06  3336   0.142E-02
   1 F= -.20013233E+03 E0= -.20013233E+03  d E =-.506864E-30
  in kB      98.39457    98.45406    98.39223     0.00000     0.00000     0.00211
  external pressure =       98.41 kB  Pullay stress =        0.00 kB

Al2O3 at 10 GPa, as DFT relaxed it:
R-3c; a 4.695, b 4.695, c 12.801, α 90.0, β 90.0, γ 120.0
Al 12c 0.000 0.000 0.148
O 18e 0.693 0.000 0.250
Al has 6 O at 1.83–1.94 Å.

VASP's OSZICAR for Al2O3 at 10 GPa, and the stress from its OUTCAR, to which the script adds a correction for the finite basis (the Pulay stress):
       N       E                     dE             d eps       ncg     rms          rms(c)
DAV:   1    -0.950348195081E+02   -0.95035E+02   -0.14538E+00  3408   0.105E+01    0.210E+00
DAV:   2    -0.950176186669E+02    0.17201E-01   -0.91517E-02  4344   0.311E+00    0.214E+00
DAV:   3    -0.950159204464E+02    0.16982E-02   -0.15637E-02  4336   0.896E-01    0.116E+00
DAV:   4    -0.950166612994E+02   -0.74085E-03   -0.28247E-03  4168   0.704E-01    0.464E-01
DAV:   5    -0.950164843090E+02    0.17699E-03   -0.91838E-04  4240   0.232E-01    0.427E-02
DAV:   6    -0.950164912550E+02   -0.69460E-05   -0.88083E-05  4312   0.812E-02    0.361E-02
DAV:   7    -0.950164999438E+02   -0.86887E-05   -0.21613E-06  2496   0.223E-02    0.343E-03
DAV:   8    -0.950164982702E+02    0.16735E-05   -0.73507E-07  2048   0.930E-03
   1 F= -.95016498E+02 E0= -.95016498E+02  d E =-.437226E-22
  in kB      97.82083    97.82083    97.58002     0.00000     0.00000    -0.00000
  external pressure =       97.74 kB  Pullay stress =        0.00 kB

CaS at 10 GPa, as DFT relaxed it:
Fm-3m; a 5.446, b 5.446, c 5.446, α 90.0, β 90.0, γ 90.0
Ca 4a 0.000 0.000 0.000
S 4b 0.500 0.000 0.000
Ca has 6 S at 2.72 Å.

VASP's OSZICAR for CaS at 10 GPa, and the stress from its OUTCAR, to which the script adds a correction for the finite basis (the Pulay stress):
       N       E                     dE             d eps       ncg     rms          rms(c)
DAV:   1    -0.243498684443E+02   -0.24350E+02   -0.40868E-01  1328   0.307E+00    0.130E+00
DAV:   2    -0.243485963505E+02    0.12721E-02   -0.13426E-02  1840   0.468E-01    0.865E-01
DAV:   3    -0.243487019070E+02   -0.10556E-03   -0.22457E-03  1760   0.169E-01    0.141E-01
DAV:   4    -0.243486909302E+02    0.10977E-04   -0.21950E-04  2032   0.483E-02    0.723E-02
DAV:   5    -0.243486916281E+02   -0.69792E-06   -0.87016E-06  1776   0.148E-02    0.134E-02
DAV:   6    -0.243486923758E+02   -0.74764E-06   -0.21381E-06  1792   0.111E-02    0.741E-03
DAV:   7    -0.243486927908E+02   -0.41507E-06   -0.91824E-08  1184   0.130E-03
   1 F= -.24348693E+02 E0= -.24348693E+02  d E =-.634454E-41
  in kB      98.23118    98.23118    98.23118    -0.00000     0.00000    -0.00000
  external pressure =       98.23 kB  Pullay stress =        0.00 kB

CaCl2 at 10 GPa, as DFT relaxed it:
Pnma; a 6.916, b 4.040, c 8.258, α 90.0, β 90.0, γ 90.0
Ca 4c 0.252 0.250 0.876
Cl 4c 0.146 0.250 0.568
Cl 4c 0.975 0.750 0.832
Ca has 9 Cl at 2.65–3.07 Å.

VASP's OSZICAR for CaCl2 at 10 GPa, and the stress from its OUTCAR, to which the script adds a correction for the finite basis (the Pulay stress):
       N       E                     dE             d eps       ncg     rms          rms(c)
DAV:   1    -0.124975406309E+03   -0.12498E+03   -0.55576E+00  4752   0.148E+01    0.476E+00
DAV:   2    -0.124784073906E+03    0.19133E+00   -0.46184E-01  5168   0.575E+00    0.137E+00
DAV:   3    -0.124738382041E+03    0.45692E-01   -0.17394E-01  4752   0.193E+00    0.126E+00
DAV:   4    -0.124738648580E+03   -0.26654E-03   -0.17029E-02  5360   0.910E-01    0.434E-01
DAV:   5    -0.124737965804E+03    0.68278E-03   -0.69572E-03  5224   0.426E-01    0.910E-02
DAV:   6    -0.124737983449E+03   -0.17645E-04   -0.50171E-04  4976   0.181E-01    0.663E-02
DAV:   7    -0.124737985374E+03   -0.19249E-05   -0.67729E-05  5312   0.479E-02    0.135E-02
DAV:   8    -0.124737982488E+03    0.28863E-05   -0.31888E-06  2878   0.179E-02
   1 F= -.12473798E+03 E0= -.12473798E+03  d E =-.848514E-37
  in kB      99.60816    99.10258    99.70297    -0.00000     0.00000     0.00000
  external pressure =       99.47 kB  Pullay stress =        0.00 kB

CaAl2S4 at 10 GPa, as DFT relaxed it:
Pnma; a 10.644, b 3.476, c 12.382, α 90.0, β 90.0, γ 90.0
Ca 4c 0.761 0.750 0.167
Al 4c 0.558 0.250 0.889
Al 4c 0.916 0.750 0.903
S 4c 0.121 0.750 0.972
S 4c 0.796 0.250 0.342
S 4c 0.590 0.250 0.073
S 4c 0.970 0.250 0.785
Ca has 8 S at 2.75–2.92 Å; Al has 6 S at 2.31–2.40 Å.

VASP's OSZICAR for CaAl2S4 at 10 GPa, and the stress from its OUTCAR, to which the script adds a correction for the finite basis (the Pulay stress):
       N       E                     dE             d eps       ncg     rms          rms(c)
DAV:   1    -0.269222170444E+03   -0.26922E+03   -0.66445E+00  4512   0.906E+00    0.494E+00
DAV:   2    -0.269251905551E+03   -0.29735E-01   -0.50235E-01  6608   0.359E+00    0.444E+00
DAV:   3    -0.269248657838E+03    0.32477E-02   -0.35265E-02  5984   0.754E-01    0.313E+00
DAV:   4    -0.269249571862E+03   -0.91402E-03   -0.16606E-02  5968   0.491E-01    0.357E-01
DAV:   5    -0.269249222751E+03    0.34911E-03   -0.21526E-03  5720   0.231E-01    0.108E-01
DAV:   6    -0.269249289238E+03   -0.66487E-04   -0.23581E-04  6056   0.597E-02    0.815E-02
DAV:   7    -0.269249282672E+03    0.65661E-05   -0.13469E-05  3360   0.161E-02
   1 F= -.26924928E+03 E0= -.26924928E+03  d E =-.133789E-19
  in kB     100.05651    91.30682   100.62760    -0.00000     0.00000     0.00000
  external pressure =       97.33 kB  Pullay stress =        0.00 kB
